# The RPA on the volume for Xe: TiXeO3

Its other runs
| Program | Run | Functional | Cutoff or basis | k-mesh, along the run's own axes | Å³/atom | Energy (eV) | With exact exchange (eV) | RPA correlation (eV) |
| --- | --- | --- | --- | --- | --- | --- | --- | --- |
| VASP | RPA | pbe orbitals | 400 eV | 6×12×12 | 57.615 | 0.01326 |  |  |
| VASP | RPA | pbe orbitals | 400 eV | 3×3×3 | 57.615 | 0.02807 |  |  |
| VASP | RPA | pbe orbitals | 400 eV | 4×4×4 | 57.615 | 0.01454 |  |  |
| VASP | RPA | pbe orbitals | 400 eV | 5×5×5 | 57.615 | 0.01339 |  |  |
| VASP | RPA | pbe orbitals | 400 eV | 6×12×12 | 52.132 | 0.05690 |  |  |
| VASP | RPA | pbe orbitals | 400 eV | 6×12×12 | 63.674 | −0.01358 |  |  |
| VASP | RPA | pbe orbitals | 400 eV | 4×4×4 | 52.132 | 0.05928 | 0.17767 | −9.71259 |
| VASP | RPA | pbe orbitals | 320 eV | 4×4×4 | 52.132 | 0.05924 | 0.17972 | −9.54240 |
| VASP | RPA | pbe orbitals | 320 eV | 5×5×5 | 52.132 | 0.05728 | 0.21776 | −9.55380 |
| VASP | RPA | pbe orbitals | 400 eV | 4×4×4 | 52.132 | 0.05928 |  |  |
| VASP | RPA | pbe orbitals | 400 eV | 5×5×5 | 52.132 | 0.05717 |  |  |
| VASP | RPA | pbe orbitals | 400 eV | 4×4×4 | 63.674 | −0.01295 | 0.04321 | −9.58476 |
| VASP | RPA | pbe orbitals | 320 eV | 4×4×4 | 63.674 | −0.01258 | 0.04540 | −9.41219 |
| VASP | RPA | pbe orbitals | 320 eV | 5×5×5 | 63.674 | −0.01326 | 0.07645 | −9.42129 |
| VASP | RPA | pbe orbitals | 400 eV | 4×4×4 | 63.674 | −0.01295 |  |  |
| VASP | RPA | pbe orbitals | 400 eV | 5×5×5 | 63.674 | −0.01353 |  |  |
